# Thermal conductivity of the lattice: CeV3SbF20, polymorph F3

The nominal charges in CeV3SbF20 are Ce +3, V +4, Sb +5 and F -1.

Thermal conductivity of the lattice of polymorph F3, from three-phonon and isotope scattering in the learned potential (phono3py, relaxation times, with the terms between branches)
Polymorph F3's values are those of ordering F3-1 (P1, 50 atoms) alone. It stands for 100% of the weight at 300 K, which is its own and that of any other orderings that weren't calculated and are assigned to it. It is periodic, so disorder among the sites isn't included.
| T (K) | Mean over directions (W/(m K)) | Share from coherence between branches |
| --- | --- | --- |
| 100 | 0.400 | 56% |
| 200 | 0.496 | 80% |
| 300 | 0.570 | 87% |
| 600 | 0.688 | 94% |
| 900 | 0.754 | 96% |

At 300 K, in W/(m K)
| Mean | Error bar | Along a | Along b | Along c | Mean with 30 nm grains |
| --- | --- | --- | --- | --- | --- |
| 0.57 | ±0.05 | 0.647 | 0.481 | 0.578 | 0.567 |

Sources of the error bar of F3, added in quadrature
| Source | Arithmetic | Change (W/(m K)) |
| --- | --- | --- |
| Mesh, carried on to an endless one | (0.570 − 0.556)/(∛(75/36) − 1) | 0.051 |
| Range of the constants | 0.556 − 0.556 | 0.000 |

Diffusivity κ/C and effusivity √(κC) of F3, from the mean conductivity and the harmonic heat capacity
| T (K) | κ (W/(m K)) | C (MJ/(m³ K)) | Diffusivity (mm²/s) | Effusivity (W √s/(m² K)) |
| --- | --- | --- | --- | --- |
| 100 | 0.400 | 1.18 | 0.340 | 690 |
| 300 | 0.570 | 2.34 | 0.244 | 1150 |
| 600 | 0.688 | 2.73 | 0.252 | 1370 |

The modes of F3 at 300 K, with medians weighted by the heat carried as particles
| Median frequency (THz) | Speed (km/s) | Lifetime (ps) | Mean free path (nm) |
| --- | --- | --- | --- |
| 1.8 | 0.77 | 0.66 | 0.47 |

Anharmonicity of F3
| T (K) | Width ÷ frequency, capped at 100%, mean by heat capacity | Heat capacity in overdamped modes | Anharmonic share of the rms force |
| --- | --- | --- | --- |
| 100 | 3.4% | 0.0% | 26% |
| 300 | 8.4% | 0.0% | 43% |
| 600 | 15.5% | 0.6% | 60% |

Limits and warnings
The bar is the mean's alone, and covers the mesh and the range of the third-order constants, but those constants weren't tested against DFT for F3. It doesn't cover the harmonic supercell's size, four-phonon scattering, the shift of frequencies with temperature or defects, which may matter more.
In F3 the modes' widths at 300 K average 8% of their frequencies, counting none as over 100%, and modes wider than their frequency hold 0.0% of the heat capacity. The theory takes the widths to be small, so the value is far rougher than its bar.
The potential has no spins, so magnetic order, its heat capacity and its coupling to the lattice are left out.
In F3 43% of the rms force at 300 K isn't harmonic, so its values at that temperature and above are rough.
No separate long-range electric term is added to the phonons, so the splitting of longitudinal from transverse optical modes is missing at Γ and rough near it.
The values are for a perfect crystal, and assume that the phase survives at each temperature.

Wall time and hardware
The test of anharmonicity, the third-order constants and phono3py's three runs, in the learned potential, for F3 (50 atoms in the cell): 1,219 s on one H100 and 20 CPU cores, both shared with up to five other calculations.


